# More states and competing phases in DFT: Sr2HSN

DFT here is VASP in r²SCAN+rVV10.

Sr4SN2, as DFT relaxed it:
Pnma; a 11.602, b 3.927, c 13.797, α 90.0, β 90.0, γ 90.0
Sr 4c 0.878 0.750 0.979
Sr 4c 0.790 0.750 0.665
Sr 4c 0.577 0.750 0.926
Sr 4c 0.480 0.750 0.284
S 4c 0.745 0.750 0.341
N 4c 0.574 0.750 0.605
N 4c 0.574 0.750 0.107
Sr has 5 S/N at 2.50–3.22 Å.

The relaxation of Sr4SN2 on the coarser k-mesh, printed by the script:
step   energy/eV  volume/Å³  force/(eV/Å)  pressure/GPa  cycles
   1  -451.31517    627.428        0.0487         0.131      12
   2  -451.27967    640.059        0.0531        -1.005      15
   3  -451.32108    628.636        0.0104         0.009      17

VASP's OSZICAR for Sr4SN2, on the final 6×2×2 k-mesh:
       N       E                     dE             d eps       ncg     rms          rms(c)
DAV:   1    -0.451614301655E+03   -0.45161E+03   -0.72420E+00  5400   0.101E+01    0.463E+01
DAV:   2    -0.451487329606E+03    0.12697E+00   -0.55434E-01  7185   0.277E+00    0.240E+01
DAV:   3    -0.451484916644E+03    0.24130E-02   -0.12482E-01  6720   0.139E+00    0.239E+00
DAV:   4    -0.451481963412E+03    0.29532E-02   -0.20695E-02  6870   0.442E-01    0.102E+00
DAV:   5    -0.451482018774E+03   -0.55362E-04   -0.41496E-03  6180   0.260E-01    0.303E-01
DAV:   6    -0.451481963718E+03    0.55055E-04   -0.48037E-04  6465   0.806E-02    0.442E-02
DAV:   7    -0.451481974123E+03   -0.10404E-04   -0.36529E-05  4890   0.254E-02    0.284E-02
DAV:   8    -0.451481976370E+03   -0.22468E-05   -0.35489E-06  3390   0.927E-03
   1 F= -.45148198E+03 E0= -.45148198E+03  d E =-.108099E-23

SrN, as DFT relaxed it:
C2/m; a 13.469, b 3.750, c 6.700, α 90.0, β 94.6, γ 90.0
Sr 4i 0.354 0.000 0.093
Sr 4i 0.151 0.000 0.392
N 4i 0.022 0.000 0.082
N 4i 0.247 0.000 0.749
Sr has 4 or 7 N at 2.55–2.95 Å; N–N contacts of 1.21 Å.

The relaxation of SrN on the coarser k-mesh, printed by the script:
step   energy/eV  volume/Å³  force/(eV/Å)  pressure/GPa  cycles
   1  -119.75114    171.915        0.2269        -0.955       9
   2  -119.74822    168.486        0.5044        -0.759      14
   3  -119.78061    168.169         0.068         0.348      11
   4  -119.78265    168.362        0.0221         0.111      13
   5  -119.78284    168.691        0.0134         0.022      11

VASP's OSZICAR for SrN, on the final 9×5×5 k-mesh:
       N       E                     dE             d eps       ncg     rms          rms(c)
DAV:   1    -0.119954241862E+03   -0.11995E+03   -0.28911E+00 11709   0.112E+01    0.305E+01
DAV:   2    -0.119794259495E+03    0.15998E+00   -0.10213E+00 13748   0.485E+00    0.153E+01
DAV:   3    -0.119816841667E+03   -0.22582E-01   -0.47417E-01 13836   0.327E+00    0.468E+00
DAV:   4    -0.119781285689E+03    0.35556E-01   -0.22270E-01 15572   0.209E+00    0.685E-01
DAV:   5    -0.119780639407E+03    0.64628E-03   -0.13526E-02 13084   0.683E-01    0.452E-01
DAV:   6    -0.119780693477E+03   -0.54071E-04   -0.15248E-03 13996   0.254E-01    0.345E-01
DAV:   7    -0.119780686323E+03    0.71546E-05   -0.36634E-04 14108   0.997E-02    0.144E-01
DAV:   8    -0.119780682552E+03    0.37703E-05   -0.85854E-05 13932   0.515E-02    0.369E-02
DAV:   9    -0.119780682528E+03    0.24202E-07   -0.49651E-06  9676   0.171E-02
   1 F= -.11978068E+03 E0= -.11976992E+03  d E =-.215197E-01

SrH2, as DFT relaxed it:
Pnma; a 6.313, b 3.829, c 7.274, α 90.0, β 90.0, γ 90.0
Sr 4c 0.761 0.250 0.388
H 4c 0.527 0.250 0.679
H 4c 0.355 0.750 0.928
Sr has 17 neighbours at 2.41–4.14 Å; H has 4 or 5 neighbours at 2.41–2.79 Å.

The relaxation of SrH2 on the coarser k-mesh, printed by the script:
step   energy/eV  volume/Å³  force/(eV/Å)  pressure/GPa  cycles
   1  -113.71739    178.557        0.0403        -0.643       9
   2   -113.7223     175.01        0.0405         0.147      11
   3  -113.72429    175.824        0.0037        -0.081      12

VASP's OSZICAR for SrH2, on the final 6×4×3 k-mesh:
       N       E                     dE             d eps       ncg     rms          rms(c)
DAV:   1    -0.113833590554E+03   -0.11383E+03   -0.31356E+00  2208   0.809E+00    0.271E+01
DAV:   2    -0.113764448117E+03    0.69142E-01   -0.18667E-01  2352   0.208E+00    0.144E+01
DAV:   3    -0.113724860408E+03    0.39588E-01   -0.18046E-01  2424   0.187E+00    0.218E+00
DAV:   4    -0.113724210062E+03    0.65035E-03   -0.18603E-02  2448   0.731E-01    0.246E+00
DAV:   5    -0.113725115982E+03   -0.90592E-03   -0.30908E-03  2584   0.299E-01    0.133E+00
DAV:   6    -0.113724357985E+03    0.75800E-03   -0.14524E-03  2452   0.200E-01    0.484E-02
DAV:   7    -0.113724351171E+03    0.68144E-05   -0.18629E-04  2736   0.394E-02    0.473E-03
DAV:   8    -0.113724349815E+03    0.13561E-05   -0.17038E-06  1796   0.615E-03
   1 F= -.11372435E+03 E0= -.11372435E+03  d E =-.352481E-23

Sr3HSN, as DFT relaxed it:
C2/m; a 16.497, b 3.900, c 8.356, α 90.0, β 104.3, γ 90.0
Sr 2c 0.000 0.000 0.500
Sr 4i 0.172 0.000 0.873
Sr 4i 0.327 0.500 0.708
Sr 2b 0.000 0.500 0.000
H 4i 0.497 0.500 0.798
S 4i 0.363 0.000 0.435
N 4i 0.165 0.500 0.083
Sr has 2 to 5 S/N at 2.60–3.17 Å; H has 4 S at 3.83–3.89 Å.

The relaxation of Sr3HSN on the coarser k-mesh, printed by the script:
step   energy/eV  volume/Å³  force/(eV/Å)  pressure/GPa  cycles
   1   -173.7861    258.771        0.0283         0.347      10
   2   -173.7802    263.981        0.0277         -0.73      13
   3  -173.78841    260.491        0.0025        -0.002      13

VASP's OSZICAR for Sr3HSN, on the final 6×3×3 k-mesh:
       N       E                     dE             d eps       ncg     rms          rms(c)
DAV:   1    -0.173885742321E+03   -0.17389E+03   -0.38802E+00  3499   0.114E+01    0.300E+01
DAV:   2    -0.173806256663E+03    0.79486E-01   -0.76948E-01  3832   0.337E+00    0.185E+01
DAV:   3    -0.173847148590E+03   -0.40892E-01   -0.58198E-01  3790   0.292E+00    0.440E+00
DAV:   4    -0.173793366015E+03    0.53783E-01   -0.23223E-01  3928   0.180E+00    0.944E-01
DAV:   5    -0.173794008833E+03   -0.64282E-03   -0.19489E-02  3743   0.519E-01    0.360E-01
DAV:   6    -0.173793770613E+03    0.23822E-03   -0.85478E-04  4104   0.142E-01    0.162E-01
DAV:   7    -0.173793743077E+03    0.27536E-04   -0.19251E-04  3697   0.482E-02    0.960E-02
DAV:   8    -0.173793742192E+03    0.88461E-06   -0.16292E-05  3392   0.200E-02
   1 F= -.17379374E+03 E0= -.17379374E+03  d E =-.304879E-13

Sr2H3SN, as DFT relaxed it:
P21/c; a 15.748, b 4.092, c 7.207, α 90.0, β 90.4, γ 90.0
Sr 4e 0.667 0.524 0.325
Sr 4e 0.108 0.496 0.335
H 4e 0.533 0.620 0.696
H 4e 0.445 0.694 0.419
H 4e 0.052 0.503 0.666
S 4e 0.220 0.989 0.504
N 4e 0.585 0.481 0.659
Sr has 3 or 6 S/N at 2.68–3.01 Å; H has 1 or 3 S/N at 1.03–3.59 Å.

The relaxation of Sr2H3SN on the coarser k-mesh, printed by the script:
step   energy/eV  volume/Å³  force/(eV/Å)  pressure/GPa  cycles
   1  -297.12005    463.926        0.1179         0.457      10
   2   -297.1066    473.261        0.0963        -0.194      11
   3  -297.13579     462.83        0.0508         0.049      17
   4  -297.13733    464.431        0.0334        -0.056      13

VASP's OSZICAR for Sr2H3SN, on the final 6×3×2 k-mesh:
       N       E                     dE             d eps       ncg     rms          rms(c)
DAV:   1    -0.297182851691E+03   -0.29718E+03   -0.40738E+00  4794   0.918E+00    0.286E+01
DAV:   2    -0.297180172032E+03    0.26797E-02   -0.35062E-01  5484   0.234E+00    0.174E+01
DAV:   3    -0.297162322266E+03    0.17850E-01   -0.13852E-01  6045   0.217E+00    0.360E+00
DAV:   4    -0.297160432869E+03    0.18894E-02   -0.42587E-02  5271   0.952E-01    0.138E+00
DAV:   5    -0.297159730131E+03    0.70274E-03   -0.90230E-03  5865   0.340E-01    0.404E-01
DAV:   6    -0.297159636138E+03    0.93993E-04   -0.15416E-03  5703   0.133E-01    0.205E-01
DAV:   7    -0.297159653423E+03   -0.17284E-04   -0.15816E-04  5694   0.535E-02    0.806E-02
DAV:   8    -0.297159668099E+03   -0.14676E-04   -0.47599E-05  4587   0.289E-02    0.172E-02
DAV:   9    -0.297159670840E+03   -0.27409E-05   -0.98682E-06  3921   0.160E-02
   1 F= -.29715967E+03 E0= -.29715967E+03  d E =-.135704E-28

SrH4N2, as DFT relaxed it:
I41/amd (origin choice 1); a 5.425, b 5.425, c 10.966, α 90.0, β 90.0, γ 90.0
Sr 4a 0.500 0.000 0.750
H 16h 0.148 0.500 0.954
N 8e 0.500 0.000 0.988
Sr has 6 N at 2.61–2.72 Å; H has 1 N at 1.02 Å.

The relaxation of SrH4N2 on the coarser k-mesh, printed by the script:
step   energy/eV  volume/Å³  force/(eV/Å)  pressure/GPa  cycles
   1  -111.61614    164.107        0.0827        -0.363       8
   2  -111.62019    160.846        0.0843         0.237      18
   3  -111.62292     161.34        0.0051        -0.128      12

VASP's OSZICAR for SrH4N2, on the final 5×5×4 k-mesh:
       N       E                     dE             d eps       ncg     rms          rms(c)
DAV:   1    -0.111631038304E+03   -0.11163E+03   -0.92275E-01  3236   0.730E+00    0.155E+01
DAV:   2    -0.111624141712E+03    0.68966E-02   -0.69227E-02  4600   0.195E+00    0.944E+00
DAV:   3    -0.111625130460E+03   -0.98875E-03   -0.34117E-02  3516   0.112E+00    0.240E+00
DAV:   4    -0.111623547129E+03    0.15833E-02   -0.92392E-03  4068   0.726E-01    0.175E+00
DAV:   5    -0.111623660254E+03   -0.11312E-03   -0.69739E-04  3580   0.182E-01    0.660E-01
DAV:   6    -0.111623654355E+03    0.58992E-05   -0.92722E-05  4416   0.659E-02    0.874E-02
DAV:   7    -0.111623652872E+03    0.14826E-05   -0.11485E-05  3184   0.263E-02
   1 F= -.11162365E+03 E0= -.11162365E+03  d E =-.573503E-30

SrN2, as DFT relaxed it:
I4/mmm; a 3.782, b 3.782, c 6.266, α 90.0, β 90.0, γ 90.0
Sr 2a 0.000 0.000 0.000
N 4e 0.000 0.000 0.599
Sr has 10 N at 2.51–2.75 Å; N–N contacts of 1.24 Å.

The relaxation of SrN2 on the coarser k-mesh, printed by the script:
step  energy/eV  volume/Å³  force/(eV/Å)  pressure/GPa  cycles
   1  -39.56736     45.786        0.0637        -1.197       8
   2  -39.57249     44.876        0.0772         0.288      11
   3  -39.57477     44.816        0.0096        -0.014       8

VASP's OSZICAR for SrN2, on the final 10×10×11 k-mesh:
       N       E                     dE             d eps       ncg     rms          rms(c)
DAV:   1    -0.395869566187E+02   -0.39587E+02   -0.59653E-01 15680   0.932E+00    0.788E+00
DAV:   2    -0.395855573245E+02    0.13993E-02   -0.17713E-02 21760   0.106E+00    0.526E+00
DAV:   3    -0.395858413389E+02   -0.28401E-03   -0.86410E-03 17240   0.612E-01    0.213E+00
DAV:   4    -0.395853594759E+02    0.48186E-03   -0.17433E-03 17072   0.275E-01    0.429E-01
DAV:   5    -0.395853757383E+02   -0.16262E-04   -0.81972E-05 22104   0.603E-02    0.116E-01
DAV:   6    -0.395853760101E+02   -0.27180E-06   -0.75569E-06 19664   0.167E-02
   1 F= -.39585376E+02 E0= -.39581345E+02  d E =-.806274E-02

Further known sources of error: the choice of spin order or orbital filling.
